# The linear electro-optic effect: CsAl3HgH12, polymorph F1

The nominal charges in CsAl3HgH12 are Cs +1, Al +3, Hg +2 and H -1.

The state of this polymorph that was run is F1-1.

The modes are from r²SCAN+rVV10, and the response to a field from r²SCAN, in our DFT code.

A field changes the inverse of ε∞ by r times the field, which is the linear electro-optic effect. In a field too fast for the crystal to change its shape, r has two parts. The electrons' is −4d/n⁴ along a principal axis, from the second-harmonic tensor d that was calculated with the piezoelectricity. In pm/V, with the light's pairs xx, yy, zz, yz, xz and xy as rows and the field along x, y and z as columns, it is:

```
-0.010  -0.076  -0.340
 0.054   0.046  -0.387
-0.008  -0.298   0.491
 0.064  -0.404  -0.280
-0.396   0.057  -0.008
-0.087   0.049   0.051
```

The ions' part comes from modes that both carry a dipole p and have a Raman tensor R. A field E moves the mode by p·E/ω², which changes ε∞ by 4πR/V times that. The dipoles and tensors are those calculated for the infrared and Raman spectra. Each mode gives the following to r₅₁, the largest entry of the whole, and to its own largest entry, in pm/V:

| cm⁻¹ | Symmetry | Size of p (e/√amu) | Size of R (Å²/√amu) | To r₅₁ | Its largest |
| --- | --- | --- | --- | --- | --- |
| 30.4 | A | 0.0294 | 0.431 | -0.3521 | 0.3521 |
| 33.2 | A | 0.0121 | 1.576 | -0.0046 | 0.6497 |
| 35.8 | A | 0.0164 | 0.435 | -0.0865 | 0.1562 |
| 36.0 | A | 0.0079 | 0.113 | -0.0017 | 0.0161 |
| 43.5 | A | 0.0171 | 0.698 | -0.0013 | 0.2188 |
| 46.9 | A | 0.0251 | 0.501 | -0.0041 | 0.2103 |
| 48.3 | A | 0.0877 | 0.544 | -0.3656 | 0.6278 |
| 59.8 | A | 0.1900 | 0.473 | -0.6320 | 0.6752 |
| 62.8 | A | 0.0779 | 0.288 | -0.0310 | 0.2319 |
| 68.1 | A | 0.0647 | 0.364 | -0.0004 | 0.2231 |
| 71.2 | A | 0.1369 | 0.454 | -0.0016 | 0.4205 |
| 105.8 | A | 0.3698 | 0.494 | 0.0000 | 0.6554 |
| 132.1 | A | 0.0784 | 0.695 | -0.0143 | 0.0876 |
| 137.3 | A | 0.0378 | 0.619 | -0.0101 | 0.0265 |
| 151.9 | A | 0.0349 | 2.577 | 0.0011 | 0.1173 |
| 162.5 | A | 0.0638 | 4.303 | -0.0011 | 0.2694 |
| 182.3 | A | 0.0171 | 1.322 | 0.0017 | 0.0284 |
| 194.7 | A | 0.0108 | 0.843 | 0.0006 | 0.0075 |
| 220.2 | A | 0.0558 | 0.907 | 0.0018 | 0.0369 |
| 224.6 | A | 0.0542 | 1.271 | -0.0001 | 0.0396 |
| 233.0 | A | 0.1261 | 0.949 | -0.0010 | 0.0820 |
| 234.2 | A | 0.0977 | 0.612 | 0.0049 | 0.0560 |
| 247.9 | A | 0.0129 | 0.336 | 0.0000 | 0.0035 |
| 261.4 | A | 0.0961 | 0.597 | 0.0000 | 0.0288 |
| 267.5 | A | 0.1697 | 1.122 | -0.0119 | 0.0692 |
| 269.4 | A | 0.2940 | 0.768 | -0.0096 | 0.0932 |
| 274.4 | A | 0.3041 | 0.507 | 0.0000 | 0.1162 |
| 282.6 | A | 0.0949 | 2.018 | -0.0081 | 0.0581 |
| 308.4 | A | 0.1032 | 1.120 | 0.0044 | 0.0408 |
| 320.4 | A | 0.3051 | 1.631 | 0.0025 | 0.1436 |
| 327.1 | A | 0.2435 | 0.315 | -0.0001 | 0.0222 |
| 332.3 | A | 0.2178 | 0.963 | -0.0083 | 0.0484 |
| 334.4 | A | 0.4581 | 1.557 | -0.0499 | 0.2766 |
| 345.7 | A | 0.2852 | 1.547 | -0.0215 | 0.1749 |
| 376.9 | A | 0.0679 | 2.280 | 0.0002 | 0.0400 |
| 384.0 | A | 0.0240 | 2.926 | 0.0000 | 0.0153 |
| 398.7 | A | 0.2289 | 1.159 | -0.0072 | 0.0628 |
| 440.3 | A | 0.5221 | 2.067 | -0.0808 | 0.1370 |
| 490.2 | A | 0.0243 | 1.147 | 0.0001 | 0.0028 |
| 551.2 | A | 0.1951 | 1.065 | -0.0029 | 0.0207 |
| 561.1 | A | 0.0877 | 2.141 | 0.0000 | 0.0208 |
| 579.5 | A | 0.2658 | 1.972 | -0.0579 | 0.0579 |
| 590.9 | A | 0.2554 | 2.870 | 0.0008 | 0.0922 |
| 611.9 | A | 1.0302 | 4.203 | -0.0692 | 0.5498 |
| 614.0 | A | 2.0973 | 2.150 | -0.2609 | 0.4668 |
| 632.2 | A | 1.7270 | 1.595 | 0.1475 | 0.2012 |
| 637.0 | A | 2.2742 | 1.418 | 0.0009 | 0.2692 |
| 642.3 | A | 0.3727 | 1.733 | 0.0212 | 0.0423 |
| 672.5 | A | 0.2279 | 1.075 | -0.0001 | 0.0254 |
| 676.7 | A | 0.1146 | 0.564 | -0.0033 | 0.0037 |
| 678.1 | A | 1.8021 | 1.038 | 0.0000 | 0.1505 |
| 699.3 | A | 0.0816 | 1.816 | 0.0000 | 0.0073 |
| 725.5 | A | 0.9950 | 0.344 | 0.0113 | 0.0203 |
| 727.2 | A | 1.2999 | 0.393 | -0.0316 | 0.0316 |
| 742.4 | A | 0.3056 | 0.658 | 0.0013 | 0.0125 |
| 781.2 | A | 0.7065 | 0.813 | -0.0263 | 0.0263 |
| 790.4 | A | 0.7251 | 1.115 | -0.0468 | 0.0468 |
| 833.6 | A | 0.1608 | 1.035 | 0.0000 | 0.0087 |
| 838.8 | A | 0.0489 | 0.090 | -0.0001 | 0.0002 |
| 858.7 | A | 0.0050 | 0.140 | 0.0000 | 0.0000 |
| 920.9 | A | 0.7114 | 2.341 | 0.0000 | 0.0591 |
| 923.8 | A | 0.0971 | 1.988 | 0.0019 | 0.0078 |
| 953.2 | A | 0.1126 | 0.698 | 0.0001 | 0.0020 |
| 954.5 | A | 1.1969 | 1.716 | 0.0000 | 0.0984 |
| 962.7 | A | 0.0485 | 1.189 | -0.0009 | 0.0012 |
| 973.7 | A | 0.5918 | 3.554 | 0.0000 | 0.0809 |
| 987.9 | A | 0.3611 | 1.108 | 0.0000 | 0.0163 |
| 1018.8 | A | 1.8231 | 5.400 | 0.0000 | 0.2599 |
| 1026.0 | A | 0.1260 | 2.506 | 0.0000 | 0.0109 |
| 1068.4 | A | 0.3104 | 0.380 | -0.0013 | 0.0030 |
| 1079.4 | A | 0.7939 | 0.300 | -0.0074 | 0.0074 |
| 1109.3 | A | 0.8134 | 9.869 | 0.0000 | 0.1703 |
| 1118.9 | A | 0.2019 | 3.752 | 0.0000 | 0.0147 |
| 1213.2 | A | 1.2058 | 0.579 | 0.0000 | 0.0181 |
| 1238.0 | A | 1.1172 | 1.629 | 0.0000 | 0.0404 |
| 1331.6 | A | 0.1960 | 2.939 | 0.0000 | 0.0145 |
| 1351.9 | A | 0.5182 | 6.521 | 0.0000 | 0.0753 |
| 1403.2 | A | 0.2935 | 1.065 | 0.0000 | 0.0045 |
| 1419.6 | A | 1.3592 | 2.280 | 0.0000 | 0.0598 |
| 1479.0 | A | 0.3507 | 5.985 | 0.0000 | 0.0349 |
| 1487.7 | A | 0.3008 | 9.215 | 0.0000 | 0.0495 |
| 1525.4 | A | 0.3351 | 2.540 | 0.0000 | 0.0116 |
| 1543.6 | A | 1.5049 | 6.557 | 0.0000 | 0.1572 |
| 1566.2 | A | 1.8401 | 12.257 | 0.0000 | 0.5661 |
| 1588.7 | A | 0.1563 | 0.376 | 0.0004 | 0.0010 |
| 1598.4 | A | 1.5132 | 2.094 | 0.0398 | 0.0398 |
| 1623.6 | A | 0.3882 | 3.448 | 0.0000 | 0.0166 |
| 1650.9 | A | 1.6536 | 3.934 | 0.0000 | 0.1096 |
| 1669.6 | A | 1.4814 | 4.368 | 0.0000 | 0.0791 |
| 1685.2 | A | 1.3814 | 0.694 | -0.0121 | 0.0121 |
| 1691.9 | A | 1.1505 | 16.866 | -0.0010 | 0.2771 |
| 1693.5 | A | 2.3350 | 3.539 | -0.0320 | 0.1045 |
| 1769.9 | A | 0.1350 | 1.402 | 0.0000 | 0.0015 |
| 1847.9 | A | 0.7022 | 0.884 | 0.0000 | 0.0055 |
| 1853.2 | A | 0.2003 | 0.823 | 0.0000 | 0.0015 |
| 1919.4 | A | 0.0638 | 0.711 | 0.0000 | 0.0005 |
| 1948.9 | A | 0.2926 | 2.039 | 0.0000 | 0.0050 |
| 4270.1 | A | 0.2578 | 20.566 | 0.0000 | 0.0144 |
| 4290.4 | A | 0.1655 | 24.315 | 0.0000 | 0.0106 |

Together with the electrons' part, the tensor at zero strain is:

```
-0.142   0.115  -0.574
 0.189  -0.192  -1.101
 0.026  -0.742   0.825
 0.200  -1.515  -0.330
-2.412   0.265   0.007
-0.006   0.111   0.124
```

So r₅₁ is -0.396 from the electrons plus -2.016 from the ions, or -2.412 pm/V. The estimate for d gives an error of 0.002, an error of 0.14 Å² in each atom's Raman slopes 0.239, the tests of the frequencies 0.002 and the error of ε∞ 0.004, which is 0.239 in quadrature. A slow field also strains the crystal, which adds a part that isn't included. The light's frequency is taken as zero.

The error bars are numerical, and rounded up. They leave out the functional's own error, which is usually the larger, and all effects of temperature.
